# Thermal expansion and heat capacity: Na4Li4In5Cu5P6, polymorph S25

The nominal charges in Na4Li4In5Cu5P6 are Na +1, Li +1, In +1, Cu +1 and P -3.

Thermal expansion and heat capacity of polymorph S25, from harmonic phonons in the learned potential
| At 300 K | Value | Error bar | The bar covers |
| --- | --- | --- | --- |
| Volume expansion, first order (10⁻⁶/K) | 51.6 | ±1.3 | supercell, mesh and strain; the two theories |
| Volume expansion, quasi-harmonic over volume (10⁻⁶/K) | 52.4 | ±5.5 | the two theories; the fit's range |
| Grüneisen parameter, αBV/Cv | 1.11 | ±0.03 | supercell, mesh and strain; the two theories |
| Cp (J/(K mol of atoms)) | 23.29 | ±0.03 | supercell, mesh and strain; the expansion's bar |
| Vibrational entropy (J/(K mol of atoms)) | 32.90 | ±0.04 | supercell, mesh and strain |
| Static bulk modulus (GPa) | 43.6 | ±0.1 | supercell, mesh and strain |
| Bulk modulus, quasi-harmonic over volume (GPa) | 41.0 | ±2.0 | the fit's range |
| Cp (J/(g K)) | 0.467 | ±0.001 | supercell, mesh and strain; the expansion's bar |
| Debye temperature of the hot limit, from the mean square frequency (K) | 405 | not calculated | nothing |

Linear expansion of S25 at 300 K, to first order (10⁻⁶/K)
| Run | Along a | Along b | Along c | Least principal value | Middle | Greatest |
| --- | --- | --- | --- | --- | --- | --- |
| Main | 17.2 | 19.2 | 15.2 | 15.0 | 17.4 | 19.2 |
| Repeated with other settings | 16.5 | 20.4 | 13.7 | 13.4 | 16.8 | 20.4 |

Against temperature
| T (K) | Volume expansion, first order (10⁻⁶/K) | Volume expansion, quasi-harmonic over volume (10⁻⁶/K) | Cp, first order (J/(g K)) | Bulk modulus, quasi-harmonic over volume (GPa) |
| --- | --- | --- | --- | --- |
| 100 | 32.7 | 32.1 | 0.291 | 42.5 |
| 200 | 47.0 | 47.1 | 0.422 | 41.8 |
| 300 | 51.6 | 52.4 | 0.467 | 41.0 |
| 400 | 53.5 | none | 0.487 | none |
| 600 | 55.0 | none | 0.507 | none |
| 900 | 55.6 | none | 0.524 | none |

Sources of the error bar on the first-order volume expansion of S25, added in quadrature
| Source | Arithmetic | Change (10⁻⁶/K) |
| --- | --- | --- |
| supercell, mesh and strain | 50.56 − 51.59 | −1.03 |
| the two theories | 52.44 − 51.59 | 0.85 |

Limits and warnings
No bar covers anharmonicity beyond the quasi-harmonic level or the functional's error. Over all directions, the two runs' linear expansions of S25 differ by up to 2.7 × 10⁻⁶/K, or 64% of the range of the main run's principal values, so the anisotropy isn't resolved.
With the force constants interpolated between the supercell's own wave vectors, S25 has imaginary modes down to 0.21i THz, which are left out of any sum that meets them. At q = (0, −1/2, 1/2) in the conventional cell's reciprocal axes, interpolation gives 0.21i THz, and a supercell that holds that wave vector gives 0.20i THz. So the potential has a weak instability there, and values that hang on the lowest modes are unsure.
For In in S25 46% of the rms force isn't harmonic at 600 K, so that element's motion is rough from there.
No separate long-range electric term is added to the phonons, so the splitting of longitudinal from transverse optical modes is missing at Γ and rough near it.
Values above room temperature assume that the phase survives. The electrons' heat capacity is left out.

Wall time and hardware
The relaxation and the phonons at rest, under strain and at each volume, with their tests, in the learned potential, for S25 (48 atoms in the cell): 159 s on one H100 and 20 CPU cores, both shared with up to five other calculations.
